# Phonons of TiV2O7 in DFT: CaTi2V4O15

Calculated with VASP (r²SCAN+rVV10) and phonopy.

## The displacements

| Run | Atom | Displacement (Å) | Energy above the undisplaced cell (meV) | Restoring force over displacement (eV/Å²) | Electronic steps |
| --- | --- | --- | --- | --- | --- |
| 1 | O 1 | 0.0141 −0.0141 0.0000 | 9.85 | 25.598 | 13 |
| 2 | O 5 | 0.0141 0.0141 0.0000 | 10.49 | 29.113 | 13 |
| 3 | O 5 | 0.0141 0.0000 0.0141 | 5.63 | 4.565 | 13 |
| 4 | O 5 | 0.0141 −0.0141 0.0000 | 6.91 | 10.567 | 13 |
| 5 | Ti 57 | 0.0141 0.0141 0.0000 | 8.01 | 16.312 | 13 |
| 6 | V 65 | 0.0141 −0.0141 0.0000 | 13.33 | 44.162 | 13 |
| 7 | O 5 | −0.0141 −0.0141 0.0000 | 10.32 | 27.451 | 13 |
| 8 | O 5 | −0.0141 0.0000 −0.0141 | 5.74 | 4.756 | 13 |
| 9 | O 5 | −0.0141 0.0141 0.0000 | 6.85 | 10.705 | 13 |
| 10 | V 65 | −0.0141 0.0141 0.0000 | 13.91 | 44.610 | 13 |
| 11 | O 1 | −0.0141 0.0141 0.0000 | 9.85 | 25.600 | 13 |
| 12 | Ti 57 | −0.0141 −0.0141 0.0000 | 8.01 | 16.300 | 13 |

## The run that the report quotes

```
DAV:   7    -0.915948837441E+03   -0.13468E-04   -0.35767E-03  1408   0.456E-01    0.106E-01
DAV:   8    -0.915948895892E+03   -0.58451E-04   -0.12124E-03  1512   0.208E-01    0.508E-02
DAV:   9    -0.915948921901E+03   -0.26009E-04   -0.32346E-04  1336   0.995E-02    0.266E-02
DAV:  10    -0.915948919432E+03    0.24696E-05   -0.97996E-05  1152   0.491E-02    0.153E-02
DAV:  11    -0.915948911234E+03    0.81975E-05   -0.30634E-05   984   0.324E-02    0.552E-03
DAV:  12    -0.915948908034E+03    0.32008E-05   -0.92887E-06   728   0.178E-02    0.303E-03
DAV:  13    -0.915948906620E+03    0.14139E-05   -0.35070E-06   648   0.154E-02
   1 F= -.91594891E+03 E0= -.91594891E+03  d E =-.161976E-47
```

```
  FREE ENERGIE OF THE ION-ELECTRON SYSTEM (eV)
  ---------------------------------------------------
  free  energy   TOTEN  =      -915.94890662 eV

  energy  without entropy=     -915.94890662  energy(sigma->0) =     -915.94890662
 POSITION                                       TOTAL-FORCE (eV/Angst)
 -----------------------------------------------------------------------------------
     17.05202      0.00000      4.26300         0.007257     -0.007146     -0.006126
      8.52601      0.00000      4.26300        -0.154115      0.154914      0.116194
      8.52601     -4.26300      0.00000         0.003879      0.003960     -0.006516
      8.52601      4.26300      0.00000        -0.006661     -0.006948      0.007677
      9.07717     -2.62951      3.38848         0.007598      0.253116     -0.001760
     17.60318     -2.62951      3.38848        -0.002133     -0.005227      0.005808
     17.60318      6.89251      7.65149        -0.006092      0.009378      0.004841
     17.60318     -1.63350      7.65149        -0.003111      0.007217      0.010242
     17.92654      4.81417      5.89650         0.000110     -0.000231      0.029871
     17.92654     -3.71184      5.89650        -0.005316     -0.005272     -0.002420
      9.40053     -0.55116      1.63350        -0.046522      0.069741     -0.102388
     17.92654     -0.55116      1.63350        -0.003514      0.001146      0.001175
     18.68551      0.87452      7.97484        -0.007352     -0.007457      0.008049
     10.15951      0.87452      7.97484        -0.011269     -0.005376      0.001735
     10.15951     -5.13753      3.71184         0.017747     -0.007451     -0.002398
     10.15951      3.38848      3.71184        -0.015824      0.001948      0.005757
     19.68152      5.13753      7.97484        -0.000683     -0.004631      0.003025
     19.68152     -3.38848      7.97484        -0.009925     -0.002372     -0.003111
     11.15551     -0.87452      3.71184        -0.303164      0.057175     -0.072130
     19.68152     -0.87452      3.71184         0.004578      0.005581      0.003088
     20.44050      0.55116      5.89650         0.007991     -0.001751     -0.002013
     11.91449      0.55116      5.89650         0.000407      0.012449      0.034345
     11.91449     -4.81417      1.63350         0.005985     -0.000548     -0.001015
     11.91449      3.71184      1.63350         0.003205      0.002488      0.000383
     20.76386      2.62951      7.65149         0.000481     -0.007417      0.002266
     12.23785      2.62951      7.65149         0.002193      0.000239      0.004133
     12.23785     -6.89251      3.38848         0.010514     -0.015202      0.009308
     12.23785      1.63350      3.38848        -0.002426      0.033576     -0.002558
     12.78901     -4.26300      4.26300         0.003143     -0.003154      0.001126
     12.78901      4.26300      4.26300        -0.000279      0.001107      0.000233
      4.26300      0.00000      0.00000         0.007546     -0.007239      0.007717
     12.78901      0.00000      0.00000        -0.006029      0.007894     -0.008665
     13.34018     -2.62951      0.87452        -0.000250     -0.001704     -0.006834
      4.81417     -2.62951      0.87452         0.001061      0.010145     -0.001317
     13.34018     -1.63350      5.13753         0.010776     -0.022555      0.004265
     13.34018      6.89251      5.13753        -0.004007      0.013939     -0.007558
     13.66353     -3.71184      6.89251        -0.003812     -0.004356      0.003294
     13.66353      4.81417      6.89251        -0.003061     -0.001415     -0.002575
     13.66353     -0.55116      2.62951         0.012512     -0.002537     -0.027205
      5.13753     -0.55116      2.62951         0.000954      0.003514      0.003211
      5.89650      0.87452      4.81417         0.058123      0.006596      0.010255
     14.42251      0.87452      4.81417         0.025787      0.003925      0.006306
      5.89650      3.38848      0.55116         0.012608      0.000092      0.002075
      5.89650     -5.13753      0.55116         0.000252      0.004000     -0.002903
     15.41852     -3.38848      4.81417         0.014440     -0.010955     -0.004426
     15.41852      5.13753      4.81417        -0.027020      0.000477      0.009328
     15.41852     -0.87452      0.55116         0.010729      0.007288     -0.007309
      6.89251     -0.87452      0.55116         0.009617      0.004485      0.002710
      7.65149      0.55116      6.89251        -0.006988      0.010768     -0.060368
     16.17749      0.55116      6.89251         0.009540     -0.007072      0.015460
      7.65149      3.71184      2.62951         0.003571     -0.000971      0.002183
      7.65149     -4.81417      2.62951        -0.005474     -0.010060     -0.022752
      7.97484      1.63350      0.87452         0.003785     -0.006129     -0.000675
      7.97484     -6.89251      0.87452         0.003173     -0.006996     -0.009750
      7.97484      2.62951      5.13753        -0.010514     -0.056984      0.006352
     16.50085      2.62951      5.13753        -0.003106     -0.017951      0.002818
      0.00000      0.00000      0.00000         0.014578     -0.010840      0.032468
      8.52601      0.00000      0.00000        -0.023334      0.015073     -0.058409
      8.52601     -4.26300      4.26300         0.032417      0.079656     -0.042506
      8.52601      4.26300      4.26300         0.008023      0.037240     -0.013356
      4.26300      0.00000      4.26300        -0.037632     -0.013485     -0.008869
     12.78901      0.00000      4.26300        -0.101066     -0.059283     -0.035525
      4.26300      4.26300      0.00000        -0.004583      0.003279      0.005121
      4.26300     -4.26300      0.00000        -0.000489     -0.000240     -0.003196
      9.53130     -1.00530      3.24357         0.637625     -0.642801      0.066070
     18.07145     -1.01944      3.24357         0.003009     -0.002234     -0.007641
     18.07145      5.28244      7.50657         0.014142      0.002366     -0.030398
     18.07145     -3.24357      7.50657         0.014521      0.001711      0.001146
     11.76957     -5.28244      3.24357        -0.026488      0.011606     -0.006835
     11.76957      3.24357      3.24357         0.009260     -0.024104     -0.010051
     20.29558      1.01944      7.50657         0.000204      0.009410     -0.003226
     11.76957      1.01944      7.50657        -0.002221      0.006609     -0.030588
     13.80845     -3.24357      5.28244        -0.009053      0.026836      0.004921
     13.80845      5.28244      5.28244         0.022548     -0.005046      0.007079
     13.80845     -1.01944      1.01944        -0.000005     -0.009463      0.035124
      5.28244     -1.01944      1.01944        -0.004212     -0.013084     -0.000224
      7.50657      1.01944      5.28244        -0.111580      0.111171      0.111839
     16.03258      1.01944      5.28244        -0.023783      0.023378     -0.000101
      7.50657      3.24357      1.01944        -0.013770      0.003457     -0.001182
      7.50657     -5.28244      1.01944        -0.009023     -0.001265      0.027883
 -----------------------------------------------------------------------------------
    total drift:                               -0.003587      0.002257      0.002497
```

## Frequencies at the wave vectors that the supercell holds, in THz

(0.500, 0.500, 0.500): 1.27i 1.27i 1.27i 1.27i 2.29 2.29 2.29 2.29 2.52 2.52 2.52 2.52 2.60 2.60 2.60 2.60 3.26 3.26 3.26 3.26 4.30 4.30 4.30 4.30 5.88 5.88 5.88 5.88 6.01 6.01 6.01 6.01 6.05 6.05 6.05 6.05 6.28 6.28 6.28 6.28 6.91 6.91 6.91 6.91 7.11 7.11 7.11 7.11 7.78 7.78 7.78 7.78 8.13 8.13 8.13 8.13 8.84 8.84 8.84 8.84 9.45 9.45 9.45 9.45 9.96 9.96 9.96 9.96 11.03 11.03 11.03 11.03 11.22 11.22 11.22 11.22 11.34 11.34 11.34 11.34 11.49 11.49 11.49 11.49 12.53 12.53 12.53 12.53 15.98 15.98 15.98 15.98 21.59 21.59 21.59 21.59 23.05 23.05 23.05 23.05 23.41 23.41 23.41 23.41 23.70 23.70 23.70 23.70 29.74 29.74 29.74 29.74 29.89 29.89 29.89 29.89 31.66 31.66 31.66 31.66

Further known sources of error: the mesh of k-points or wave vectors; the phonons' missing dipole–dipole term.
